# Optical properties: Li4Fe2SnBr14, polymorph S27

The nominal charges in Li4Fe2SnBr14 are Li +1, Fe +3, Sn +4 and Br -1.

Optical properties of Li4Fe2SnBr14 in polymorph S27
Structure: S27 (P-1), 42 atoms
Spins: collinear, with opposed sublattices, the lowest order found in this cell; U − J: Fe 2.2 eV, as calculated in VASP for this composition, chosen within the range tried to match HSE06's moment
Method: independent electrons in r²SCAN+rVV10+U, shifted by 0.69 eV to HSE06's gap
Left out: excitons, local fields (not in the ±; a field response has them), transitions that need a phonon, spin–orbit coupling in the spectrum, bands over 25 eV up, transitions within an open shell
Not converged: absorption just above the edge, and so its onset and a film's efficiency


VASP, diagonal of the static dielectric tensor before the shift (principal values and birefringence use the whole tensor)
     E(ev)        X           Y           Z
    0.000000    4.747238    4.484086    4.626728

VASP, HSE06's levels at the band edges (eV; both spins have the same)
 spin component 1
 k-point     1 :       0.0000    0.0000    0.0000
  band No.  band energies     occupation
    155      -0.4328      1.00000
    156      -0.4214      1.00000
    157       2.1801      0.00000
    158       2.2278      0.00000
 spin component 1
 k-point     2 :       0.5000    0.0000    0.0000
  band No.  band energies     occupation
    155      -0.5324      1.00000
    156      -0.4724      1.00000
    157       2.1756      0.00000
    158       2.1841      0.00000

Direct transitions in r²SCAN+rVV10+U, with oscillator strengths f along x, y, z
lowest: 1.907 eV at Γ, (Br p 91%) → (Fe d 93%), f = 0.0004, 0.0029, 0.0001
lowest with f ≥ 0.05: 2.015 eV at Γ, (Br p 96%) → (Fe d 93%), f = 0.0576, 0.0239, 0.0000

First and highest prominent peaks of the mean ε₂ below 13 eV
3.38 eV: 2.93, Br p → Fe d 62% and Br p → Br p 25%
6.64 eV: 2.65, Br p → Br p 36% and Br p → Sn s 12%
10.52 eV: 5.93, Br p → Br d 35% and Br p → Br p 24%

Colour of daylight after 10 µm (CIELAB)
after the shift: L* 99, a* -27, b* 90
with no shift: L* 10, a* 47, b* 17

Values (± is the change between k-meshes, and at least the last digit)
Gap in r²SCAN+rVV10+U (eV): 1.90
Gap in HSE06 (eV): 2.60 ± 0.08
Least direct gap after the shift (eV): 2.60 ± 0.08
Gap in HSE06 with r²SCAN+U's spin–orbit change (eV): 2.49 ± 0.08
Mean electronic permittivity after the shift: 4.22 ± 0.06
Most that the missing bands could add to it, by the sum rule: 0.15
Mean permittivity with no shift: 4.62
Mean index at 589 nm: 2.216 ± 0.030
Birefringence at 589 nm without local fields: 0.106 ± 0.006
Energy at which absorption first reaches 1 per µm (eV): 2.61 ± 0.07
Absorption 0.5 eV above the least direct gap (1/µm): 14.0 ± 1.0
Ideal solar efficiency of a 500 nm film (%): 10.4 ± 1.3
Solar limit of a perfect absorber with the same gap (%): 10.7 ± 1.4



Wall time and hardware
r²SCAN+rVV10+U and its dielectric function on each mesh, in VASP at 600 eV, 42 atoms of S27 (P-1): 64 min in all on a machine of 60 CPU cores
r²SCAN+U, self-consistent (for HSE06's gap), in VASP at 500 eV, 42 atoms of S27 (P-1), 2 k-points, 195 bands: 227 s on 60 CPU cores (Intel(R) Xeon(R) Processor)
r²SCAN+U, continued with the band edges' points (for HSE06's gap), in VASP at 500 eV, 42 atoms of S27 (P-1), 2 k-points, 195 bands: 95 s on 60 CPU cores (Intel(R) Xeon(R) Processor)
HSE06, self-consistent from converged r²SCAN+U orbitals (for HSE06's gap), in VASP at 500 eV, 42 atoms of S27 (P-1), 2 k-points, 180 bands: 267 s on 60 CPU cores (Intel(R) Xeon(R) Processor)
r²SCAN+U, self-consistent (for the error bar of HSE06's gap), in VASP at 500 eV, 42 atoms of S27 (P-1), 1 k-point, 195 bands: 508 s on 60 CPU cores (Intel(R) Xeon(R) Processor)
r²SCAN+U, continued with the band edges' points (for the error bar of HSE06's gap), in VASP at 500 eV, 42 atoms of S27 (P-1), 1 k-point, 195 bands: 62 s on 60 CPU cores (Intel(R) Xeon(R) Processor)
HSE06, self-consistent from converged r²SCAN+U orbitals (for the error bar of HSE06's gap), in VASP at 500 eV, 42 atoms of S27 (P-1), 1 k-point, 180 bands: 116 s on 60 CPU cores (Intel(R) Xeon(R) Processor)
r²SCAN+U without and with spin–orbit coupling, in VASP at 500 eV, 42 atoms of S27 (P-1): 25 min in all on a machine of 60 CPU cores

Further known sources of error: the limited number of empty bands.
